# Inelastic neutron scattering: VCo5F20, polymorph S10

The nominal charges in VCo5F20 are V +5, Co +3 and F -1.

Inelastic neutron scattering of polymorph S10: peaks of a powder's coherent one-phonon spectrum at 20 K, from the learned potential's phonons, averaged over Q from 2 to 10 1/Å
A peak is a bin, 1.30 meV wide, that stands over three combined standard errors above the dip between it and any higher one. The search starts after the first bin that lies wholly above 0.1 THz, and at most the ten highest are listed.
| Energy (meV) | THz | S (fm² per meV and atom) | Standard error of S over ten batches of directions |
| --- | --- | --- | --- |
| 5.9 | 1.42 | 0.1474 | ±0.0021 |
| 8.5 | 2.05 | 0.1392 | ±0.0015 |
| 11.1 | 2.68 | 0.1204 | ±0.0014 |
| 21.5 | 5.20 | 0.1056 | ±0.0012 |
| 35.8 | 8.66 | 0.0405 | ±0.0006 |
| 39.7 | 9.61 | 0.0595 | ±0.0005 |
| 52.7 | 12.75 | 0.0163 | ±0.0003 |
| 59.3 | 14.33 | 0.0165 | ±0.0003 |
| 63.2 | 15.27 | 0.0168 | ±0.0003 |
| 77.5 | 18.74 | 0.0110 | ±0.0002 |

Limits and warnings
The bars cover the sampling alone. Incoherent scattering, absorption, scattering by several phonons and the modes' widths are left out, as is which Q and E an instrument can reach.
With the force constants interpolated between the supercell's own wave vectors, S10 has imaginary modes down to 0.19i THz, which are left out of any sum that meets them. At q = (−1/9, −1/18, −1/9) in the conventional cell's reciprocal axes, interpolation gives 0.19i THz, and a supercell that holds that wave vector gives 0.33 THz. So that mode is an artefact of the interpolation.
In S10 49% of the rms force at 600 K isn't harmonic, so its values at that temperature and above are rough.
No separate long-range electric term is added to the phonons, so the splitting of longitudinal from transverse optical modes is missing at Γ and rough near it.
The potential has no spins, and magnetic scattering is left out.

Wall time and hardware
The phonons, the pair distributions and the neutron spectra together, in the learned potential, for S10 (52 atoms in the cell): 32 s on one H100 and 20 CPU cores, both shared with up to five other calculations.
